# Excerpts of the magnetic runs: Er3Bi8Sb

Er3Bi8Sb is treated as an alloy, with no charges.

Starting structure, polymorph F2 (state F2-1), as r²SCAN+rVV10 relaxed it
atoms  volume (Å³ an atom)
24     30.680

Our DFT code, linear response in r²SCAN+U, polymorph F2, in a first state, with U in = Er 4.0 eV, cell repeated 2×1×1
Crystal: 48 atoms, lattice volume = 1472.626 Å³
Er (atom 2 and its equivalents): n₀ = 10.9941, χ₀ = -0.0400 eV⁻¹, χ = -0.0381 eV⁻¹, U = 1.244 eV
Er (atom 3 and its equivalents): n₀ = 10.9933, χ₀ = -0.0310 eV⁻¹, χ = -0.0305 eV⁻¹, U = 0.535 eV
Er (atom 4 and its equivalents): n₀ = 10.9906, χ₀ = -0.0238 eV⁻¹, χ = -0.0236 eV⁻¹, U = 0.325 eV
Er (atom 5 and its equivalents): n₀ = 10.9903, χ₀ = -0.0253 eV⁻¹, χ = -0.0251 eV⁻¹, U = 0.233 eV
Er (atom 6 and its equivalents): n₀ = 10.9936, χ₀ = -0.0321 eV⁻¹, χ = -0.0313 eV⁻¹, U = 0.762 eV
Er (atom 7 and its equivalents): n₀ = 10.9925, χ₀ = -0.0346 eV⁻¹, χ = -0.0336 eV⁻¹, U = 0.879 eV

Mean energy of the shell's filled levels (eV), polymorph F2, and the U at which r²SCAN+U meets HSE06: U in + (HSE06 − at U in) / (at U in + 1 − at U in)
element  measured from    HSE06   at U in  at U in + 1  U (eV)
Er       the Fermi level  -8.281  -7.797   -8.382       4.83

Mean energy of the shell's filled levels (eV), polymorph F2, and the U at which r²SCAN+U meets HSE06: U in + (HSE06 − at U in) / (at U in + 1 − at U in)
element  measured from    HSE06   at U in  at U in + 1  U (eV)
Er       the Fermi level  -8.281  -8.285   -8.848       4.82

U by element, polymorph F2. The U used comes from the state before the last search, as the mean over that element's sites, and the last column is how far it moves when recalculated in that search's lowest state
element  U used (eV)  from              change (eV)
Er       4.83         matched to HSE06  -0.01

Occupation-matrix control in r²SCAN+U, polymorph F2, Er with 11 electrons: 65 of 65 starts converged, and the lowest 13 end within 1 meV an ion of each other.
  
above lowest (eV an ion)  gap (eV)  moments (μB)
0.0000                    0.00      Er |m| 3.06 to 3.08

The routes to the ground state at that U, polymorph F2. Each is named for its start, which the run is free to leave. The fillings tried have the nominal charge's count of electrons, or one within an electron of it. Where none of them beat the state that the search began with, an element's lowest filling is that state's
route                          E (eV)         gap (eV)  moments (μB)
lowest of all                  -284182.27824  0.0       Er +3.07,+3.07,-3.06,-3.06,-3.06,+3.08
each element's lowest filling  -284182.27187  0.0       Er +3.06,+3.06,+3.05,+3.05,+3.05,+3.06
Our code's search              -284182.27524  0.0       Er +3.07,+3.07,-3.06,-3.06,-3.06,+3.08
U-ramping                      not converged            none

The state that goes on, after relaxation of the cell and atoms in r²SCAN+U+D4, polymorph F2
state      atoms  volume (Å³ an atom)  space group  E (eV)         gap (eV)  moments (μB)
filling 1  24     30.861               Cm           -284185.80409  0.0       Er +3.06,+3.05,+3.05,+3.05,+3.05,+3.06

The primitive cell to which the supercells and wavevectors below refer, and its spins, polymorph F2
a =  -0.0001   4.2316   0.0003  (Å; length 4.232)
b =  -1.5403   0.0009  10.3420  (Å; length 10.456)
c =  16.9273  -2.1162  -0.0201  (Å; length 17.059)
element  fractional position   moment (μB)
Er       0.5355 0.5355 0.0701  +3.06
Er       0.4197 0.7249 0.8382  +3.05
Er       0.8928 0.2110 0.7847  +3.05
Er       0.7907 0.3781 0.5805  +3.05
Er       0.3131 0.9085 0.6246  +3.05
Er       0.6715 0.1100 0.3419  +3.06

Collinear spin orders in r²SCAN+U, polymorph F2, with the occupation matrices held (which in tests changed such energies by up to about a third): the lowest 14 of 42, each against parallel spins in its own supercell (rows of the matrix on the primitive cell)
supercell    spins         above parallel (meV a primitive cell)  gap (eV)
110/020/001  uudduddduudu  -10.475                                0.00
101/010/002  udddddduuuuu  -10.335                                0.00
100/020/001  udduddduuduu  -10.223                                0.00
110/020/001  uudddddduuuu  -10.186                                0.00
101/010/002  udddudduuudu  -10.151                                0.00
100/020/001  udduudduuddu  -9.613                                 0.00
110/020/001  uuduuudduddd  -9.227                                 0.00
100/010/001  ududud        -9.140                                 0.00
110/020/001  udddddduuuuu  -8.992                                 0.00
100/010/001  ududuu        -8.962                                 0.00
101/010/002  ududddduduuu  -8.959                                 0.00
110/020/001  uuuudddddduu  -8.893                                 0.00
100/010/001  udduud        -8.806                                 0.00
100/010/001  ududdu        -8.774                                 0.00

The order that is called the lowest from here on, polymorph F2
uudduddduudu in 110/020/001

Heisenberg fit, E = −Σ J s·s′ over pairs of unit spins within 7.0 Å, polymorph F2: 42 orders, rms energy 8.040 meV, rms miss of an order that is left out 0.779 meV
pair   distance (Å)  pairs a cell  J (meV)         error (meV)
Er–Er  4.10–4.10     1             -0.167          0.133
Er–Er  4.23–4.23     6             -0.163          0.022
Er–Er  4.34–4.34     1             -0.215          0.132
Er–Er  4.39–4.39     2             -0.135          0.072
Er–Er  4.56–4.56     1             -0.213          0.138
Er–Er  4.65–4.65     1             -0.083          0.137
Er–Er  5.50–5.50     2             -0.217          0.098
Er–Er  5.65–5.65     2             -0.255          0.070
Er–Er  5.70–5.72     3             -0.221          0.062
Er–Er  5.72–5.72     1             -0.188          0.149
Er–Er  5.87–5.88     4             -0.177          0.065
Er–Er  5.89–5.90     4             -0.317          0.048
Er–Er  6.06–6.06     2             -0.133          0.064
Er–Er  6.22–6.22     2             -0.344          0.066
Er–Er  6.29–6.29     2             -0.336          0.066
Er–Er  6.86–6.86     1             not determined

Our DFT code, HSE06, polymorph F2, the lowest order, run in supercell 110/020/001
Crystal: 48 atoms, lattice volume = 1481.305 Å³
Magnetization: 0.0000 μB (402.0000 up, 402.0000 down)
Absolute magnetization: 37.2341 μB (∫|ρ↑−ρ↓|, with the PAW one-centre terms)
E sigma→0 (E₀):  -567834.577464 eV

Our DFT code, HSE06, polymorph F2, a rival (uudddddduuuu in 110/020/001), run in supercell 110/020/001
Crystal: 48 atoms, lattice volume = 1481.305 Å³
Magnetization: 0.0000 μB (402.0000 up, 402.0000 down)
Absolute magnetization: 37.2093 μB (∫|ρ↑−ρ↓|, with the PAW one-centre terms)
E sigma→0 (E₀):  -567834.576343 eV


Classical Monte Carlo on the fitted couplings, without anisotropy, polymorph F2. Those that aren't determined keep the damped fit's own values. The order parameter m is the root of the spins' share in their strongest wavevector, and the other columns are the largest cell's. χ is from the net moment's mean square with nothing subtracted, so in a cell with a net moment it grows with the cell
T (K)  m, 384 spins  m, 1728 spins  m, 3456 spins  C (k_B a spin)  χ (μB/T a spin)  net moment / saturation  wavevector
0.693  0.730         0.706          0.611          1.15            0.181            0.004                    0 0.5 0
0.919  0.719         0.613          0.638          1.88            0.172            0.004                    0 0.5 0
1.22   0.670         0.643          0.647          1.17            0.187            0.005                    0 0.5 0
1.62   0.586         0.558          0.558          1.11            0.172            0.006                    0 0.5 0
2      0.461         0.399          0.404          1.44            0.171            0.006                    0 0.5 0
2.66   0.265         0.142          0.108          0.69            0.164            0.007                    0 0.375 0
3.53   0.236         0.124          0.091          0.45            0.165            0.008                    0 0.5 0.25
4.68   0.228         0.118          0.086          0.26            0.162            0.010                    0.5 0.5 0.25

Peaks in that Monte Carlo, polymorph F2
spins  peak of m's variance (K)  maximum of smoothed C (K)  its height (k_B a spin)
384    2.15                      0.601                      1.61
1728   2.12                      1.14                       1.49
3456   2.17                      0.987                      1.76
peak of m's variance for 8 sets of couplings drawn from the fit's errors, each cooled through half as many temperatures, 384 spins (K): 1.61, 2.31, 2.65, 1.6, 2.06, 2.37, 2.47, 2.65
their standard deviation (K): 0.42
m at the lowest temperature (0.257 K), from the smallest cell to the largest: 0.689, 0.818, 0.747
the largest cell's strongest wavevector at the 32 temperatures below the peak: 0 0.5 0 at 18; 0.444 0 0.75 at 14
its highest m there: 0.747

The lowest order after its own relaxation in r²SCAN+U+D4, polymorph F2. A supercell has its own k-mesh, so this energy doesn't compare with the primitive cell's
state         atoms  volume (Å³ an atom)  space group  E (eV)         gap (eV)  moments (μB)
lowest order  48     30.834               Cm           -568371.62473  0.0       Er |m| 3.06 to 3.08

On the structure relaxed in r2SCAN+D4 with a U on the f shells, polymorph F2 (48 atoms, Cm, 30.834 Å³ an atom). The gaps are between the points of a coarse k-mesh, and so are upper limits
method and order                                    E (eV)         gap (eV)  net moment (μB)  moments (μB)
r2SCAN+D4 with a U on the f shells, lowest order    -568371.53131  0.0       0.0              Er |m| 3.06 to 3.08
r2SCAN+D4 with a U on the f shells, parallel spins  -568371.51058  0.0       36.29            Er |m| 3.05 to 3.06
HSE06+D4, lowest order                              -567855.1719   0.0       0.01             Er |m| 3.03 to 3.04

The lowest order's own cell after that relaxation, and its moments over 0.3 μB, polymorph F2
a =   0.0001   8.4648   0.0010  (Å; length 8.465)
b =   1.5276   4.2311 -10.3304  (Å; length 11.267)
c = -16.9247   2.1160  -0.0004  (Å; length 17.056)
element  fractional position   moment (μB)
Er       0.5350 0.4653 0.9306  +3.07
Er       0.5727 0.2745 0.1614  +3.07
Er       0.5518 0.7892 0.2154  -3.06
Er       0.5847 0.6215 0.4193  -3.07
Er       0.6110 0.0911 0.3753  +3.07
Er       0.3908 0.8901 0.6575  -3.08
Er       0.0350 0.4653 0.9306  -3.07
Er       0.0727 0.2745 0.1614  -3.07
Er       0.0518 0.7892 0.2154  +3.06
Er       0.0847 0.6215 0.4193  +3.07
Er       0.1110 0.0911 0.3753  -3.07
Er       0.8909 0.8901 0.6575  +3.08
